# A search under pressure: LiLaYGe3Se9Cl

DFT here is VASP in r²SCAN+rVV10.

P1 at 15 GPa, as DFT relaxed it:
P1; a 7.414, b 7.487, c 11.454, α 85.4, β 72.7, γ 87.8
Li 0.835 0.586 0.819
Li 0.658 0.406 0.181
La 0.167 0.415 0.160
La 0.328 0.580 0.832
Y 0.095 0.899 0.320
Y 0.593 0.906 0.326
Ge 0.284 0.449 0.489
Ge 0.512 0.994 0.994
Ge 0.894 0.092 0.705
Ge 0.784 0.451 0.487
Ge 0.982 0.986 0.999
Ge 0.395 0.095 0.707
Se 0.932 0.691 0.562
Se 0.066 0.265 0.422
Se 0.408 0.128 0.197
Se 0.216 0.799 0.070
Se 0.123 0.363 0.700
Se 0.083 0.863 0.798
Se 0.848 0.624 0.292
Se 0.259 0.954 0.513
Se 0.784 0.197 0.915
Se 0.432 0.694 0.561
Se 0.565 0.266 0.425
Se 0.892 0.133 0.196
Se 0.708 0.795 0.084
Se 0.639 0.357 0.700
Se 0.606 0.860 0.798
Se 0.367 0.622 0.292
Se 0.766 0.952 0.511
Se 0.279 0.191 0.925
Cl 0.970 0.496 0.990
Cl 0.527 0.495 0.000
Li has 8 Se/Cl at 2.49–3.02 Å; La has 9 Se/Cl at 2.78–3.17 Å; Y has 9 Se at 2.73–3.04 Å; Ge has 5 or 6 Se at 2.41–2.98 Å (uncounted ones from 3.06); Se–Se contacts of 2.39–2.41 Å.

VASP's OSZICAR for P1 at 15 GPa, and the stress from its OUTCAR, to which the script adds a correction for the finite basis (the Pulay stress):
       N       E                     dE             d eps       ncg     rms          rms(c)
DAV:   1    -0.481634065795E+03   -0.48163E+03   -0.78857E+00 20536   0.166E+01    0.316E+00
DAV:   2    -0.481600731456E+03    0.33334E-01   -0.85605E-01 24288   0.783E+00    0.317E+00
DAV:   3    -0.481600371656E+03    0.35980E-03   -0.17703E-01 23880   0.211E+00    0.199E+00
DAV:   4    -0.481600011303E+03    0.36035E-03   -0.32762E-02 24624   0.117E+00    0.119E+00
DAV:   5    -0.481601622787E+03   -0.16115E-02   -0.14617E-02 24440   0.645E-01    0.277E-01
DAV:   6    -0.481602020423E+03   -0.39764E-03   -0.28745E-03 24832   0.291E-01    0.990E-02
DAV:   7    -0.481602023873E+03   -0.34502E-05   -0.45838E-04 24536   0.133E-01    0.852E-02
DAV:   8    -0.481602019085E+03    0.47888E-05   -0.11087E-04 19784   0.653E-02    0.405E-02
DAV:   9    -0.481602010907E+03    0.81771E-05   -0.15037E-05 11232   0.424E-02
   1 F= -.48160201E+03 E0= -.48159742E+03  d E =-.919043E-02
  in kB     148.83820   148.57361   147.97330     0.02756    -0.38347    -0.03916
  external pressure =      148.46 kB  Pullay stress =        0.00 kB

P2 at 15 GPa, as DFT relaxed it:
P1; a 3.739, b 7.459, c 10.891, α 94.1, β 91.6, γ 92.1
Li 0.490 0.608 0.204
La 0.494 0.424 0.859
Y 0.472 0.908 0.679
Ge 0.925 0.449 0.512
Ge 0.998 0.987 0.021
Ge 0.462 0.104 0.302
Se 0.560 0.695 0.444
Se 0.433 0.274 0.589
Se 0.983 0.129 0.812
Se 0.487 0.808 0.925
Se 0.029 0.371 0.302
Se 0.002 0.861 0.214
Se 0.980 0.630 0.710
Se 0.945 0.957 0.493
Se 0.508 0.197 0.084
Cl 0.010 0.517 0.040
Li has 7 Se/Cl at 2.54–2.96 Å; La has 9 Se/Cl at 2.75–3.08 Å; Y has 9 Se at 2.76–2.98 Å; Ge has 5 or 6 Se at 2.36–3.01 Å (uncounted ones from 3.09); Se–Se contacts of 2.40 Å.

VASP's OSZICAR for P2 at 15 GPa, and the stress from its OUTCAR, to which the script adds a correction for the finite basis (the Pulay stress):
       N       E                     dE             d eps       ncg     rms          rms(c)
DAV:   1    -0.240776489568E+03   -0.24078E+03   -0.39364E+00 20120   0.160E+01    0.232E+00
DAV:   2    -0.240736743528E+03    0.39746E-01   -0.34640E-01 22552   0.666E+00    0.208E+00
DAV:   3    -0.240735257536E+03    0.14860E-02   -0.81078E-02 22056   0.207E+00    0.118E+00
DAV:   4    -0.240736655368E+03   -0.13978E-02   -0.99025E-03 21048   0.664E-01    0.916E-01
DAV:   5    -0.240737686959E+03   -0.10316E-02   -0.30535E-03 21088   0.391E-01    0.294E-01
DAV:   6    -0.240737624828E+03    0.62130E-04   -0.46375E-04 20464   0.258E-01    0.129E-01
DAV:   7    -0.240737639439E+03   -0.14611E-04   -0.16701E-04 18344   0.703E-02    0.325E-02
DAV:   8    -0.240737635050E+03    0.43894E-05   -0.11192E-05 12400   0.457E-02
   1 F= -.24073764E+03 E0= -.24073493E+03  d E =-.540964E-02
  in kB     148.11130   150.16447   149.14588     0.15136    -0.42089     0.27374
  external pressure =      149.14 kB  Pullay stress =        0.00 kB

P3 at 15 GPa, as DFT relaxed it:
P1; a 7.441, b 7.444, c 11.453, α 72.7, β 85.8, γ 87.8
Li 0.408 0.167 0.183
Li 0.585 0.339 0.832
La 0.583 0.834 0.842
La 0.099 0.906 0.679
Y 0.094 0.408 0.673
Y 0.419 0.675 0.168
Ge 0.555 0.718 0.508
Ge 0.005 0.491 0.006
Ge 0.906 0.101 0.293
Ge 0.545 0.223 0.508
Ge 0.013 0.021 0.000
Ge 0.904 0.601 0.291
Se 0.306 0.074 0.434
Se 0.731 0.940 0.575
Se 0.863 0.584 0.805
Se 0.204 0.783 0.938
Se 0.634 0.876 0.296
Se 0.141 0.916 0.200
Se 0.383 0.160 0.708
Se 0.052 0.736 0.480
Se 0.803 0.219 0.083
Se 0.314 0.569 0.432
Se 0.741 0.438 0.569
Se 0.857 0.117 0.806
Se 0.206 0.295 0.915
Se 0.638 0.369 0.295
Se 0.145 0.403 0.200
Se 0.388 0.625 0.706
Se 0.044 0.247 0.482
Se 0.804 0.724 0.073
Cl 0.498 0.021 0.018
Cl 0.500 0.480 0.008
Li has 8 Se/Cl at 2.49–3.07 Å; La has 9 Se/Cl at 2.79–3.11 Å; Y has 9 Se/Cl at 2.68–3.08 Å; Ge has 5 or 6 Se at 2.41–2.94 Å (uncounted ones from 2.97); Se–Se contacts of 2.39–2.42 Å.

VASP's OSZICAR for P3 at 15 GPa, and the stress from its OUTCAR, to which the script adds a correction for the finite basis (the Pulay stress):
       N       E                     dE             d eps       ncg     rms          rms(c)
DAV:   1    -0.481372917014E+03   -0.48137E+03   -0.79685E+00 20424   0.164E+01    0.337E+00
DAV:   2    -0.481336954360E+03    0.35963E-01   -0.86512E-01 24600   0.799E+00    0.290E+00
DAV:   3    -0.481332102974E+03    0.48514E-02   -0.21175E-01 23784   0.257E+00    0.171E+00
DAV:   4    -0.481336684429E+03   -0.45815E-02   -0.33976E-02 24048   0.973E-01    0.122E+00
DAV:   5    -0.481338075168E+03   -0.13907E-02   -0.11710E-02 23552   0.705E-01    0.373E-01
DAV:   6    -0.481338635976E+03   -0.56081E-03   -0.31891E-03 24896   0.368E-01    0.135E-01
DAV:   7    -0.481338663316E+03   -0.27340E-04   -0.62105E-04 24512   0.126E-01    0.949E-02
DAV:   8    -0.481338657683E+03    0.56336E-05   -0.14137E-04 21864   0.651E-02    0.505E-02
DAV:   9    -0.481338654551E+03    0.31316E-05   -0.16030E-05 11680   0.447E-02
   1 F= -.48133865E+03 E0= -.48133487E+03  d E =-.756960E-02
  in kB     148.84324   148.19243   147.92308    -0.04117    -0.20410    -0.01841
  external pressure =      148.32 kB  Pullay stress =        0.00 kB

GeSe2 at 15 GPa, as DFT relaxed it:
P63mc; a 3.475, b 3.475, c 10.563, α 90.0, β 90.0, γ 120.0
Ge 2b 0.333 0.667 0.925
Se 2a 0.000 0.000 0.566
Se 2b 0.333 0.667 0.287
Ge has 6 Se at 2.48–2.50 Å.

VASP's OSZICAR for GeSe2 at 15 GPa, and the stress from its OUTCAR, to which the script adds a correction for the finite basis (the Pulay stress):
       N       E                     dE             d eps       ncg     rms          rms(c)
DAV:   1    -0.836704551414E+02   -0.83670E+02   -0.12863E+00  3640   0.135E+01    0.947E-01
DAV:   2    -0.836479375090E+02    0.22518E-01   -0.13429E-01  3848   0.419E+00    0.599E-01
DAV:   3    -0.836487787956E+02   -0.84129E-03   -0.21811E-02  4024   0.176E+00    0.418E-01
DAV:   4    -0.836497226649E+02   -0.94387E-03   -0.23704E-03  3760   0.424E-01    0.620E-02
DAV:   5    -0.836497001163E+02    0.22549E-04   -0.21930E-04  3688   0.145E-01    0.403E-02
DAV:   6    -0.836496990764E+02    0.10399E-05   -0.46592E-05  3656   0.537E-02    0.229E-02
DAV:   7    -0.836496861416E+02    0.12935E-04   -0.56834E-06  2752   0.236E-02    0.676E-03
DAV:   8    -0.836496883388E+02   -0.21972E-05   -0.81098E-07  1896   0.879E-03    0.146E-03
DAV:   9    -0.836496883440E+02   -0.51341E-08   -0.24899E-07  1896   0.830E-03
   1 F= -.83649688E+02 E0= -.83646854E+02  d E =-.566854E-02
  in kB     147.80009   147.80009   151.68833    -0.00000     0.00000     0.00000
  external pressure =      149.10 kB  Pullay stress =        0.00 kB

GeSe at 15 GPa, as DFT relaxed it:
Pnma; a 10.128, b 3.682, c 3.925, α 90.0, β 90.0, γ 90.0
Ge 4c 0.611 0.250 0.079
Se 4c 0.357 0.250 0.493
Ge has 5 Se at 2.51–2.92 Å.

VASP's OSZICAR for GeSe at 15 GPa, and the stress from its OUTCAR, to which the script adds a correction for the finite basis (the Pulay stress):
       N       E                     dE             d eps       ncg     rms          rms(c)
DAV:   1    -0.110616822856E+03   -0.11062E+03   -0.19534E+00 11231   0.161E+01    0.130E+00
DAV:   2    -0.110605488639E+03    0.11334E-01   -0.13041E-01 11660   0.565E+00    0.733E-01
DAV:   3    -0.110605336617E+03    0.15202E-03   -0.22812E-02 12860   0.196E+00    0.377E-01
DAV:   4    -0.110606031105E+03   -0.69449E-03   -0.24745E-03 12556   0.499E-01    0.184E-01
DAV:   5    -0.110605886898E+03    0.14421E-03   -0.27703E-04 12420   0.180E-01    0.430E-02
DAV:   6    -0.110605880365E+03    0.65330E-05   -0.11065E-04 11444   0.136E-01    0.164E-02
DAV:   7    -0.110605875855E+03    0.45100E-05   -0.66256E-06  7196   0.290E-02    0.457E-03
DAV:   8    -0.110605879327E+03   -0.34717E-05   -0.14119E-06  5085   0.145E-02    0.385E-03
DAV:   9    -0.110605878291E+03    0.10360E-05   -0.61135E-07  5070   0.111E-02
   1 F= -.11060588E+03 E0= -.11060458E+03  d E =-.259363E-02
  in kB     148.88312   148.18015   149.19657     0.00000    -0.00000     0.00000
  external pressure =      148.75 kB  Pullay stress =        0.00 kB

YSe2 at 15 GPa, as DFT relaxed it:
P21/c; a 7.888, b 3.862, c 7.856, α 90.0, β 90.0, γ 90.0
Y 4e 0.774 0.267 0.374
Se 4e 0.500 0.209 0.622
Se 4e 0.869 0.753 0.125
Y has 9 Se at 2.81–2.96 Å; Se–Se contacts of 2.51–2.79 Å.

VASP's OSZICAR for YSe2 at 15 GPa, and the stress from its OUTCAR, to which the script adds a correction for the finite basis (the Pulay stress):
       N       E                     dE             d eps       ncg     rms          rms(c)
DAV:   1    -0.214275116273E+03   -0.21428E+03   -0.32045E+00  6936   0.763E+00    0.181E+00
DAV:   2    -0.214206127312E+03    0.68989E-01   -0.19271E-01  8240   0.163E+00    0.862E-01
DAV:   3    -0.214199399209E+03    0.67281E-02   -0.65824E-02  7840   0.785E-01    0.128E+00
DAV:   4    -0.214199901301E+03   -0.50209E-03   -0.25477E-03  8344   0.179E-01    0.132E+00
DAV:   5    -0.214201632797E+03   -0.17315E-02   -0.25735E-03  7680   0.149E-01    0.195E+00
DAV:   6    -0.214205545968E+03   -0.39132E-02   -0.31939E-02  7184   0.687E-01    0.298E+00
DAV:   7    -0.214200930258E+03    0.46157E-02   -0.77728E-03  7176   0.361E-01    0.108E+00
DAV:   8    -0.214200933584E+03   -0.33262E-05   -0.47298E-04  8488   0.792E-02    0.800E-01
DAV:   9    -0.214200603171E+03    0.33041E-03   -0.41185E-04  7568   0.764E-02    0.279E-01
DAV:  10    -0.214200568095E+03    0.35077E-04   -0.70237E-05  8184   0.327E-02    0.913E-02
DAV:  11    -0.214200560504E+03    0.75905E-05   -0.10385E-05  5680   0.127E-02    0.994E-03
DAV:  12    -0.214200559890E+03    0.61405E-06   -0.23580E-06  4400   0.603E-03
   1 F= -.21420056E+03 E0= -.21419758E+03  d E =-.596528E-02
  in kB     149.51795   149.52439   149.64881     0.00000     0.00000    -0.00859
  external pressure =      149.56 kB  Pullay stress =        0.00 kB

LaSe2 at 15 GPa, as DFT relaxed it:
P21/c; a 8.156, b 4.042, c 8.092, α 90.0, β 90.1, γ 90.0
La 4e 0.277 0.231 0.873
Se 4e 0.001 0.697 0.880
Se 4e 0.364 0.754 0.124
La has 9 Se at 2.89–3.12 Å; Se–Se contacts of 2.51 Å.

VASP's OSZICAR for LaSe2 at 15 GPa, and the stress from its OUTCAR, to which the script adds a correction for the finite basis (the Pulay stress):
       N       E                     dE             d eps       ncg     rms          rms(c)
DAV:   1    -0.252963412305E+03   -0.25296E+03   -0.39739E+00 11536   0.132E+01    0.453E+00
DAV:   2    -0.252930621795E+03    0.32791E-01   -0.81471E-01 12600   0.116E+01    0.179E+00
DAV:   3    -0.252895622776E+03    0.34999E-01   -0.29290E-01 12592   0.466E+00    0.443E-01
DAV:   4    -0.252906144895E+03   -0.10522E-01   -0.98600E-02 12440   0.302E+00    0.406E-01
DAV:   5    -0.252907151960E+03   -0.10071E-02   -0.12619E-02 12600   0.120E+00    0.139E-01
DAV:   6    -0.252906523929E+03    0.62803E-03   -0.28533E-03 12576   0.803E-01    0.880E-02
DAV:   7    -0.252906656379E+03   -0.13245E-03   -0.21259E-03 12592   0.311E-01    0.720E-02
DAV:   8    -0.252906670091E+03   -0.13711E-04   -0.27160E-04 11360   0.204E-01    0.854E-02
DAV:   9    -0.252906657912E+03    0.12178E-04   -0.20132E-05  6816   0.746E-02    0.670E-02
DAV:  10    -0.252906709477E+03   -0.51565E-04   -0.72337E-04 12272   0.178E-01    0.128E-01
DAV:  11    -0.252906705161E+03    0.43162E-05   -0.16884E-04 11304   0.150E-01    0.142E-01
DAV:  12    -0.252906666100E+03    0.39061E-04   -0.10762E-05  6704   0.514E-02    0.106E-01
DAV:  13    -0.252906632622E+03    0.33478E-04   -0.16351E-04 10208   0.779E-02    0.301E-02
DAV:  14    -0.252906636738E+03   -0.41166E-05   -0.11066E-05  6824   0.824E-02    0.408E-02
DAV:  15    -0.252906635997E+03    0.74135E-06   -0.25019E-06  5520   0.390E-02
   1 F= -.25290664E+03 E0= -.25290470E+03  d E =-.387109E-02
  in kB     149.72671   147.27956   148.90526     0.00000     0.00000    -0.01487
  external pressure =      148.64 kB  Pullay stress =        0.00 kB

LiCl at 15 GPa, as DFT relaxed it:
Fm-3m; a 4.690, b 4.690, c 4.690, α 90.0, β 90.0, γ 90.0
Li 4a 0.000 0.000 0.000
Cl 4b 0.500 0.000 0.000
Li has 6 Cl at 2.34 Å.

VASP's OSZICAR for LiCl at 15 GPa, and the stress from its OUTCAR, to which the script adds a correction for the finite basis (the Pulay stress):
       N       E                     dE             d eps       ncg     rms          rms(c)
DAV:   1    -0.137791517432E+02   -0.13779E+02   -0.30260E-01  2272   0.231E+00    0.124E+00
DAV:   2    -0.137755651571E+02    0.35866E-02   -0.16239E-02  3216   0.414E-01    0.786E-01
DAV:   3    -0.137760024171E+02   -0.43726E-03   -0.47233E-03  2768   0.168E-01    0.156E-01
DAV:   4    -0.137761271559E+02   -0.12474E-03   -0.23211E-04  2720   0.425E-02    0.618E-02
DAV:   5    -0.137762258378E+02   -0.98682E-04   -0.11427E-05  2848   0.137E-02    0.530E-03
DAV:   6    -0.137762257224E+02    0.11543E-06   -0.41289E-07  2992   0.285E-03
   1 F= -.13776226E+02 E0= -.13776226E+02  d E =-.140242E-13
  in kB     148.38196   148.38196   148.38196    -0.00000     0.00000    -0.00000
  external pressure =      148.38 kB  Pullay stress =        0.00 kB
